# Phonons of F1-1 in DFT: BaSrHgPbO4

Calculated with VASP (r²SCAN+rVV10) and phonopy.

## The displacements

| Run | Atom | Displacement (Å) | Energy above the undisplaced cell (meV) | Restoring force over displacement (eV/Å²) | Electronic steps |
| --- | --- | --- | --- | --- | --- |
| 1 | O 1 | −0.0149 −0.0093 0.0095 | 0.88 | 6.132 | 11 |
| 2 | O 1 | 0.0178 −0.0000 0.0091 | 2.06 | 9.235 | 10 |
| 3 | O 10 | −0.0149 −0.0093 0.0095 | 0.92 | 5.896 | 10 |
| 4 | O 10 | 0.0178 −0.0000 0.0091 | 1.90 | 8.275 | 11 |
| 5 | O 19 | −0.0149 −0.0093 0.0095 | 1.35 | 5.920 | 10 |
| 6 | O 19 | 0.0178 −0.0000 0.0091 | 1.77 | 8.895 | 11 |
| 7 | O 28 | −0.0149 −0.0093 0.0095 | 0.84 | 4.281 | 10 |
| 8 | O 28 | 0.0178 −0.0000 0.0091 | 1.01 | 6.361 | 11 |
| 9 | Sr 37 | −0.0149 −0.0093 0.0095 | 1.17 | 6.805 | 10 |
| 10 | Sr 37 | 0.0178 −0.0000 0.0091 | 1.67 | 8.383 | 11 |
| 11 | Ba 46 | −0.0149 −0.0093 0.0095 | 1.16 | 7.316 | 10 |
| 12 | Ba 46 | 0.0178 −0.0000 0.0091 | 1.29 | 6.248 | 11 |
| 13 | Hg 55 | −0.0149 −0.0093 0.0095 | 1.89 | 8.045 | 11 |
| 14 | Hg 55 | 0.0178 −0.0000 0.0091 | 2.63 | 15.257 | 11 |
| 15 | Pb 64 | −0.0149 −0.0093 0.0095 | 1.70 | 10.950 | 11 |
| 16 | Pb 64 | 0.0178 −0.0000 0.0091 | 1.72 | 7.565 | 10 |
| 17 | O 1 | 0.0149 0.0093 −0.0095 | 1.34 | 6.406 | 11 |
| 18 | O 1 | −0.0178 0.0000 −0.0091 | 1.62 | 9.157 | 11 |
| 19 | O 10 | 0.0149 0.0093 −0.0095 | 1.11 | 5.717 | 11 |
| 20 | O 10 | −0.0178 0.0000 −0.0091 | 1.45 | 8.485 | 10 |
| 21 | O 19 | 0.0149 0.0093 −0.0095 | 0.69 | 5.748 | 11 |
| 22 | O 19 | −0.0178 0.0000 −0.0091 | 1.74 | 8.626 | 11 |
| 23 | O 28 | 0.0149 0.0093 −0.0095 | 0.63 | 4.504 | 11 |
| 24 | O 28 | −0.0178 0.0000 −0.0091 | 1.57 | 6.480 | 11 |
| 25 | Sr 37 | 0.0149 0.0093 −0.0095 | 1.24 | 6.683 | 10 |
| 26 | Sr 37 | −0.0178 0.0000 −0.0091 | 1.72 | 8.615 | 11 |
| 27 | Ba 46 | 0.0149 0.0093 −0.0095 | 1.53 | 7.575 | 11 |
| 28 | Ba 46 | −0.0178 0.0000 −0.0091 | 1.18 | 6.120 | 11 |
| 29 | Hg 55 | 0.0149 0.0093 −0.0095 | 1.04 | 8.074 | 10 |
| 30 | Hg 55 | −0.0178 0.0000 −0.0091 | 3.47 | 15.176 | 11 |
| 31 | Pb 64 | 0.0149 0.0093 −0.0095 | 2.31 | 10.591 | 11 |
| 32 | Pb 64 | −0.0178 0.0000 −0.0091 | 1.30 | 7.567 | 12 |

## The run that the report quotes

```
DAV:   5    -0.171061371606E+04   -0.13401E-02   -0.12856E-02  1472   0.414E-01    0.622E-01
DAV:   6    -0.171061390952E+04   -0.19346E-03   -0.20384E-03  1560   0.187E-01    0.471E-01
DAV:   7    -0.171061396483E+04   -0.55311E-04   -0.37114E-04  1464   0.871E-02    0.113E-01
DAV:   8    -0.171061395799E+04    0.68445E-05   -0.18257E-04  1456   0.462E-02    0.724E-02
DAV:   9    -0.171061396744E+04   -0.94539E-05   -0.27998E-05  1120   0.200E-02    0.391E-02
DAV:  10    -0.171061397201E+04   -0.45720E-05   -0.26933E-06   632   0.920E-03    0.161E-02
DAV:  11    -0.171061397328E+04   -0.12703E-05   -0.15880E-06   592   0.775E-03
   1 F= -.17106140E+04 E0= -.17106140E+04  d E =-.211679E-28
```

```
  FREE ENERGIE OF THE ION-ELECTRON SYSTEM (eV)
  ---------------------------------------------------
  free  energy   TOTEN  =     -1710.61397328 eV

  energy  without entropy=    -1710.61397328  energy(sigma->0) =    -1710.61397328
 POSITION                                       TOTAL-FORCE (eV/Angst)
 -----------------------------------------------------------------------------------
     -0.14165      1.90517      2.21360         0.035743     -0.000000      0.193535
     -0.14165      5.71552      2.21360        -0.012726      0.002435      0.003739
     -0.14165      9.52587      2.21360        -0.012726     -0.002435      0.003739
     -2.40809      1.90517      8.05774        -0.010563      0.000000      0.000696
     -2.40809      5.71552      8.05774        -0.012325     -0.001376      0.001563
     -2.40809     -1.90518      8.05774        -0.012325      0.001376      0.001563
      4.49662     -0.00000      8.08234        -0.014791      0.000154     -0.000184
      4.49662      3.81034      8.08234        -0.014791     -0.000154     -0.000184
      4.49662      7.62069      8.08234        -0.014005      0.000000      0.000439
     -6.43326     -3.81035      6.12063        -0.007633      0.000000     -0.006819
     -6.43326      0.00000      6.12063        -0.009417      0.001220     -0.006260
     -6.43326      3.81035      6.12063        -0.009417     -0.001220     -0.006260
      0.47145      1.90517      6.14523         0.044709     -0.000000      0.187976
      0.47145      5.71552      6.14523        -0.009555     -0.002691     -0.004435
      0.47145     -1.90517      6.14523        -0.009555      0.002691     -0.004435
      7.37616     -0.00000      6.16983        -0.011633     -0.000398     -0.007145
      7.37616      3.81035      6.16983        -0.011633      0.000398     -0.007145
      7.37616      7.62069      6.16983        -0.011018      0.000000     -0.007116
      4.17628      1.90517      5.45414         0.004802      0.000000     -0.018211
      4.17628      5.71552      5.45414         0.007787     -0.001730     -0.018549
      4.17628      9.52587      5.45414         0.007787      0.001730     -0.018549
      1.90984      1.90517     11.29828         0.009649     -0.000000     -0.021322
      1.90984      5.71552     11.29828         0.008611     -0.002208     -0.023520
      1.90984     -1.90517     11.29828         0.008611      0.002208     -0.023520
     -2.72843      0.00000      5.42954         0.010933     -0.000047     -0.015051
     -2.72843      3.81035      5.42954         0.010933      0.000047     -0.015051
     -2.72843      7.62070      5.42954         0.010326     -0.000000     -0.017342
      2.65917     -0.00000      3.42944         0.011852      0.001814      0.011280
      2.65917      3.81035      3.42944         0.011852     -0.001814      0.011280
      2.65917      7.62069      3.42944         0.013493     -0.000000      0.006651
      0.39273     -0.00000      9.27359         0.010698      0.001770      0.003971
      0.39273      3.81035      9.27359         0.010698     -0.001770      0.003971
      0.39273     -3.81035      9.27359         0.011682     -0.000000      0.004828
     -4.24554     -1.90517      3.40485         0.009677     -0.003326      0.006763
     -4.24554      1.90517      3.40485         0.009198     -0.000000      0.006804
     -4.24554      5.71552      3.40485         0.009677      0.003326      0.006763
      1.23685     -0.00000      1.32962        -0.008853      0.008837      0.005577
      1.23685      3.81035      1.32962        -0.008853     -0.008837      0.005577
      1.23685      7.62069      1.32962        -0.000992      0.000000      0.002518
     -1.02959     -0.00000      7.17376        -0.007489     -0.007193      0.005671
     -1.02959      3.81035      7.17376        -0.007489      0.007193      0.005671
     -1.02959     -3.81035      7.17376        -0.000891     -0.000000      0.002830
      5.87512     -1.90517      7.19836         0.000402     -0.000352      0.004942
      5.87512      1.90517      7.19836         0.001784     -0.000000      0.005119
      5.87512      5.71552      7.19836         0.000402      0.000352      0.004942
     -4.28771      5.71552      6.13651        -0.007301      0.000011      0.004676
     -4.28771     -1.90517      6.13651        -0.007301     -0.000011      0.004676
     -4.28771      1.90518      6.13651        -0.006666      0.000000      0.004012
      2.61699      0.00000      6.16111         0.006473     -0.011608      0.014749
      2.61699      3.81035      6.16111         0.006473      0.011608      0.014749
      2.61699      7.62070      6.16111        -0.006790      0.000000      0.008045
      9.52170      9.52587      6.18571        -0.006050      0.001584      0.008851
      9.52170      1.90517      6.18571         0.001753     -0.000000      0.017096
      9.52170      5.71552      6.18571        -0.006050     -0.001584      0.008851
      0.15047      1.90517      4.18454        -0.101597      0.000000     -0.423769
      0.13266      5.71552      4.17544         0.025487     -0.000108     -0.007325
      0.13266     -1.90517      4.17544         0.025487      0.000108     -0.007325
      7.03737      7.62069      4.20004         0.027573     -0.000000     -0.001418
      7.03737     -0.00000      4.20004         0.027546     -0.000019     -0.002032
      7.03737      3.81035      4.20004         0.027546      0.000019     -0.002032
      4.77093     -0.00000     10.04418         0.027710     -0.000012     -0.002258
      4.77093      3.81035     10.04418         0.027710      0.000012     -0.002258
      4.77093     -3.81035     10.04418         0.027462     -0.000000     -0.002186
      3.99442      1.90517      3.33262        -0.012838      0.000000      0.005845
      3.99442      5.71552      3.33262        -0.017066      0.001712      0.009438
      3.99442      9.52587      3.33262        -0.017066     -0.001712      0.009438
      1.72798      1.90517      9.17677        -0.015627      0.000000      0.014298
      1.72798      5.71552      9.17677        -0.016489      0.001255      0.012174
      1.72798     -1.90518      9.17677        -0.016489     -0.001255      0.012174
     -2.91029     -0.00000      3.30803        -0.008815      0.006318      0.007447
     -2.91029      3.81035      3.30803        -0.008815     -0.006318      0.007447
     -2.91029      7.62069      3.30803        -0.018884      0.000000      0.009330
 -----------------------------------------------------------------------------------
    total drift:                               -0.006999      0.008516     -0.003776
```

## Frequencies at the wave vectors that the supercell holds, in THz

(0.000, 0.333, 0.333): 1.27 1.43 1.58 1.75 1.87 2.08 2.18 2.75 2.98 3.72 4.21 4.94 6.49 6.80 7.37 7.45 8.28 8.54 8.91 10.68 11.51 15.50 17.36 19.01

(−0.333, −0.333, 0.333): 1.29 1.57 1.69 1.84 2.23 2.40 2.73 3.45 3.65 3.82 4.58 4.93 6.58 6.83 7.59 8.03 8.38 8.55 9.50 10.08 11.30 15.49 16.95 18.31

(−0.333, 0.000, −0.333): 1.62 1.65 1.88 2.00 2.19 2.46 2.77 3.18 3.68 3.92 4.74 4.80 6.49 6.72 7.19 7.54 8.43 8.62 9.60 10.44 11.27 15.38 16.92 18.26

Further known sources of error: the phonons' missing dipole–dipole term.
